# Tests for magnetic moments: Cs16ScGaFeCoH28

The nominal charges in Cs16ScGaFeCoH28 are Cs +1, Sc +3, Ga +3, Fe +3, Co +3 and H -1.

Our DFT code, spin-polarised r²SCAN+U with U in eV of Co 6.33, Fe 6.1, polymorph F1 (state S44), seeded moments: free atoms (some lines and columns)
Crystal: 48 atoms, lattice volume = 1098.190 Å³
Starting moments: Σ|m| = 9 μB on 2 of 48 sites
SCF iter   1: F=-106833.428650 eV  dr2=1.95e2  M=8.747 μB ∫|m|=9.834 μB
SCF iter   2: F=-106885.808953 eV  dr2=1.15e2  M=5.000 μB ∫|m|=7.063 μB
SCF iter  12: F=-106973.771787 eV  dr2=5.23e-3  M=5.000 μB ∫|m|=6.535 μB
SCF iter  22: F=-106973.807409 eV  dr2=1.21e-5  M=5.000 μB ∫|m|=5.681 μB
SCF converged after 22 iterations
Magnetization: 5.0000 μB (117.0000 up, 112.0000 down)
Absolute magnetization: 5.6808 μB (∫|ρ↑−ρ↓|, with the PAW one-centre terms)
E sigma→0 (E₀):  -106973.807409 eV

Our DFT code, spin-polarised r²SCAN+U with U in eV of Co 6.33, Fe 6.1, polymorph F1 (state S44), seeded moments: nominal charges (some lines and columns)
Crystal: 48 atoms, lattice volume = 1098.190 Å³
Starting moments: Σ|m| = 8.55 μB on 2 of 48 sites
SCF iter   1: dr2=1.79e2  M=6.962 μB ∫|m|=8.691 μB
SCF iter   2: dr2=2.51e1  M=9.000 μB ∫|m|=9.107 μB
SCF iter  10: F=-106971.344539 eV  dr2=1.74e-1  M=9.000 μB ∫|m|=9.227 μB
SCF iter  18: F=-106971.904923 eV  dr2=1.18e-5  M=9.000 μB ∫|m|=9.155 μB
SCF converged after 18 iterations
Magnetization: 9.0000 μB (119.0000 up, 110.0000 down)
Absolute magnetization: 9.1549 μB (∫|ρ↑−ρ↓|, with the PAW one-centre terms)
E sigma→0 (E₀):  -106971.904923 eV

Our DFT code, spin-polarised r²SCAN+U with U in eV of Co 6.33, Fe 6.1, polymorph F1 (state S44), seeded moments: last state (some lines and columns)
Crystal: 48 atoms, lattice volume = 1098.190 Å³
Starting moments: Σ|m| = 1.74 μB on 2 of 48 sites
SCF iter   1: dr2=1.08e2  M=1.000 μB ∫|m|=1.914 μB
SCF iter   2: dr2=3.99e1  M=1.000 μB ∫|m|=2.130 μB
SCF iter  10: F=-106974.884528 eV  dr2=3.07e-3  M=1.000 μB ∫|m|=2.636 μB
SCF iter  19: F=-106974.892462 eV  dr2=2.04e-6  M=1.000 μB ∫|m|=2.875 μB
SCF converged after 19 iterations
Magnetization: 1.0000 μB (115.0000 up, 114.0000 down)
Absolute magnetization: 2.8744 μB (∫|ρ↑−ρ↓|, with the PAW one-centre terms)
E sigma→0 (E₀):  -106974.892462 eV

Our DFT code, spin-polarised r²SCAN+U with U in eV of Co 6.34, Fe 5.92, polymorph F3 (state F3-1), seeded moments: free atoms (some lines and columns)
Crystal: 48 atoms, lattice volume = 1072.628 Å³
Starting moments: Σ|m| = 9 μB on 2 of 48 sites
SCF iter   1: F=-106860.977636 eV  dr2=1.65e2  M=9.499 μB ∫|m|=10.311 μB
SCF iter   2: F=-106912.224157 eV  dr2=8.32e1  M=5.000 μB ∫|m|=7.236 μB
SCF iter  12: F=-106974.243084 eV  dr2=6.85e-2  M=5.000 μB ∫|m|=6.428 μB
SCF iter  23: F=-106974.302048 eV  dr2=7.93e-6  M=5.000 μB ∫|m|=5.634 μB
SCF converged after 23 iterations
Magnetization: 5.0000 μB (117.0000 up, 112.0000 down)
Absolute magnetization: 5.6348 μB (∫|ρ↑−ρ↓|, with the PAW one-centre terms)
E sigma→0 (E₀):  -106974.302048 eV

Our DFT code, spin-polarised r²SCAN+U with U in eV of Co 6.34, Fe 5.92, polymorph F3 (state F3-1), seeded moments: nominal charges (some lines and columns)
Crystal: 48 atoms, lattice volume = 1072.628 Å³
Starting moments: Σ|m| = 8.55 μB on 2 of 48 sites
SCF iter   1: dr2=1.45e2  M=8.195 μB ∫|m|=9.250 μB
SCF iter   2: dr2=2.45e1  M=9.000 μB ∫|m|=9.127 μB
SCF iter  10: F=-106971.819044 eV  dr2=1.87e-1  M=9.000 μB ∫|m|=9.214 μB
SCF iter  18: F=-106972.374097 eV  dr2=1.20e-5  M=9.000 μB ∫|m|=9.142 μB
SCF converged after 18 iterations
Magnetization: 9.0000 μB (119.0000 up, 110.0000 down)
Absolute magnetization: 9.1418 μB (∫|ρ↑−ρ↓|, with the PAW one-centre terms)
E sigma→0 (E₀):  -106972.374097 eV

Our DFT code, spin-polarised r²SCAN+U with U in eV of Co 6.34, Fe 5.92, polymorph F3 (state F3-1), seeded moments: last state (some lines and columns)
Crystal: 48 atoms, lattice volume = 1072.628 Å³
Starting moments: Σ|m| = 1.77 μB on 2 of 48 sites
SCF iter   1: dr2=1.03e2  M=1.000 μB ∫|m|=1.918 μB
SCF iter   2: dr2=3.84e1  M=1.000 μB ∫|m|=2.169 μB
SCF iter  10: F=-106974.993753 eV  dr2=2.60e-3  M=1.000 μB ∫|m|=2.700 μB
SCF iter  18: F=-106975.003185 eV  dr2=5.39e-6  M=1.000 μB ∫|m|=2.971 μB
SCF converged after 18 iterations
Magnetization: 1.0000 μB (115.0000 up, 114.0000 down)
Absolute magnetization: 2.9689 μB (∫|ρ↑−ρ↓|, with the PAW one-centre terms)
E sigma→0 (E₀):  -106975.003185 eV

Our DFT code, spin-polarised r²SCAN+U with U in eV of Co 6.35, Fe 5.9, polymorph S29 (state S52), seeded moments: free atoms (some lines and columns)
Crystal: 48 atoms, lattice volume = 1120.071 Å³
Starting moments: Σ|m| = 9 μB on 2 of 48 sites
SCF iter   1: F=-106872.454996 eV  dr2=1.51e2  M=9.214 μB ∫|m|=10.270 μB
SCF iter   2: F=-106909.496326 eV  dr2=8.60e1  M=5.000 μB ∫|m|=7.293 μB
SCF iter  26: F=-106973.352795 eV  dr2=3.31e-4  M=7.000 μB ∫|m|=7.729 μB
SCF iter  51: F=-106973.346264 eV  dr2=1.19e-5  M=7.000 μB ∫|m|=7.696 μB
SCF converged after 51 iterations
Magnetization: 7.0000 μB (118.0000 up, 111.0000 down)
Absolute magnetization: 7.6954 μB (∫|ρ↑−ρ↓|, with the PAW one-centre terms)
E sigma→0 (E₀):  -106973.345996 eV

Our DFT code, spin-polarised r²SCAN+U with U in eV of Co 6.35, Fe 5.9, polymorph S29 (state S52), seeded moments: nominal charges (some lines and columns)
Crystal: 48 atoms, lattice volume = 1120.071 Å³
Starting moments: Σ|m| = 8.55 μB on 2 of 48 sites
SCF iter   1: dr2=1.25e2  M=8.989 μB ∫|m|=9.712 μB
SCF iter   2: dr2=3.48e1  M=6.826 μB ∫|m|=7.648 μB
SCF iter  11: F=-106971.605338 eV  dr2=4.84e-1  M=9.000 μB ∫|m|=9.216 μB
SCF iter  21: F=-106972.245205 eV  dr2=5.65e-6  M=9.000 μB ∫|m|=9.147 μB
SCF converged after 21 iterations
Magnetization: 9.0000 μB (119.0000 up, 110.0000 down)
Absolute magnetization: 9.1468 μB (∫|ρ↑−ρ↓|, with the PAW one-centre terms)
E sigma→0 (E₀):  -106972.245205 eV

Our DFT code, spin-polarised r²SCAN+U with U in eV of Co 6.35, Fe 5.9, polymorph S29 (state S52), seeded moments: last state (some lines and columns)
Crystal: 48 atoms, lattice volume = 1120.071 Å³
Starting moments: Σ|m| = 1.44 μB on 1 of 48 sites
SCF iter   1: dr2=9.71e1  M=1.000 μB ∫|m|=1.609 μB
SCF iter   2: dr2=3.66e1  M=1.000 μB ∫|m|=1.831 μB
SCF iter  10: F=-106974.990125 eV  dr2=3.68e-4  M=1.000 μB ∫|m|=2.155 μB
SCF iter  19: F=-106974.998617 eV  dr2=3.62e-6  M=1.000 μB ∫|m|=2.434 μB
SCF converged after 19 iterations
Magnetization: 1.0000 μB (115.0000 up, 114.0000 down)
Absolute magnetization: 2.4322 μB (∫|ρ↑−ρ↓|, with the PAW one-centre terms)
E sigma→0 (E₀):  -106974.998617 eV

Our DFT code, spin-polarised r²SCAN+U with U in eV of Co 6.35, Fe 5.91, polymorph S34, seeded moments: free atoms (some lines and columns)
Crystal: 48 atoms, lattice volume = 1111.971 Å³
Starting moments: Σ|m| = 9 μB on 2 of 48 sites
SCF iter   1: F=-106873.091393 eV  dr2=1.50e2  M=9.682 μB ∫|m|=10.279 μB
SCF iter   2: F=-106891.326652 eV  dr2=1.09e2  M=5.000 μB ∫|m|=7.208 μB
SCF iter  12: F=-106974.333625 eV  dr2=1.53e-3  M=5.000 μB ∫|m|=6.422 μB
SCF iter  22: F=-106974.365659 eV  dr2=6.91e-6  M=5.000 μB ∫|m|=5.448 μB
SCF converged after 22 iterations
Magnetization: 5.0000 μB (117.0000 up, 112.0000 down)
Absolute magnetization: 5.4488 μB (∫|ρ↑−ρ↓|, with the PAW one-centre terms)
E sigma→0 (E₀):  -106974.365659 eV

Our DFT code, spin-polarised r²SCAN+U with U in eV of Co 6.35, Fe 5.91, polymorph S34, seeded moments: nominal charges (some lines and columns)
Crystal: 48 atoms, lattice volume = 1111.971 Å³
Starting moments: Σ|m| = 8.55 μB on 2 of 48 sites
SCF iter   1: dr2=1.26e2  M=8.871 μB ∫|m|=9.609 μB
SCF iter   2: dr2=4.74e1  M=6.073 μB ∫|m|=7.397 μB
SCF iter  10: F=-106971.656398 eV  dr2=1.51e-1  M=9.000 μB ∫|m|=9.230 μB
SCF iter  19: F=-106972.302377 eV  dr2=8.95e-6  M=9.000 μB ∫|m|=9.145 μB
SCF converged after 19 iterations
Magnetization: 9.0000 μB (119.0000 up, 110.0000 down)
Absolute magnetization: 9.1449 μB (∫|ρ↑−ρ↓|, with the PAW one-centre terms)
E sigma→0 (E₀):  -106972.302377 eV

Our DFT code, spin-polarised r²SCAN+U with U in eV of Co 6.35, Fe 5.91, polymorph S34, seeded moments: last state (some lines and columns)
Crystal: 48 atoms, lattice volume = 1111.971 Å³
Starting moments: Σ|m| = 1.62 μB on 2 of 48 sites
SCF iter   1: dr2=9.70e1  M=1.000 μB ∫|m|=1.763 μB
SCF iter   2: dr2=3.62e1  M=1.000 μB ∫|m|=2.007 μB
SCF iter  10: F=-106975.049327 eV  dr2=2.61e-3  M=1.000 μB ∫|m|=2.429 μB
SCF iter  19: F=-106975.058608 eV  dr2=2.38e-6  M=1.000 μB ∫|m|=2.685 μB
SCF converged after 19 iterations
Magnetization: 1.0000 μB (115.0000 up, 114.0000 down)
Absolute magnetization: 2.6832 μB (∫|ρ↑−ρ↓|, with the PAW one-centre terms)
E sigma→0 (E₀):  -106975.058608 eV

Our DFT code, spin-polarised r²SCAN+U with U in eV of Co 6.31, Fe 5.88, polymorph S46, seeded moments: free atoms (some lines and columns)
Crystal: 48 atoms, lattice volume = 1100.828 Å³
Starting moments: Σ|m| = 9 μB on 2 of 48 sites
SCF iter   1: F=-106869.651783 eV  dr2=1.54e2  M=9.320 μB ∫|m|=10.314 μB
SCF iter   2: F=-106907.367568 eV  dr2=8.81e1  M=5.000 μB ∫|m|=7.326 μB
SCF iter  13: F=-106974.277213 eV  dr2=4.19e-3  M=5.000 μB ∫|m|=6.368 μB
SCF iter  25: F=-106974.307626 eV  dr2=9.51e-7  M=5.000 μB ∫|m|=5.164 μB
SCF converged after 25 iterations
Magnetization: 5.0000 μB (117.0000 up, 112.0000 down)
Absolute magnetization: 5.1651 μB (∫|ρ↑−ρ↓|, with the PAW one-centre terms)
E sigma→0 (E₀):  -106974.307626 eV

Our DFT code, spin-polarised r²SCAN+U with U in eV of Co 6.31, Fe 5.88, polymorph S46, seeded moments: nominal charges (some lines and columns)
Crystal: 48 atoms, lattice volume = 1100.828 Å³
Starting moments: Σ|m| = 8.55 μB on 2 of 48 sites
SCF iter   1: dr2=1.27e2  M=9.000 μB ∫|m|=9.748 μB
SCF iter   2: dr2=2.31e1  M=8.001 μB ∫|m|=8.357 μB
SCF iter  10: F=-106971.325601 eV  dr2=7.83e-2  M=9.000 μB ∫|m|=9.270 μB
SCF iter  19: F=-106972.289551 eV  dr2=1.08e-5  M=9.000 μB ∫|m|=9.142 μB
SCF converged after 19 iterations
Magnetization: 9.0000 μB (119.0000 up, 110.0000 down)
Absolute magnetization: 9.1432 μB (∫|ρ↑−ρ↓|, with the PAW one-centre terms)
E sigma→0 (E₀):  -106972.289551 eV

Our DFT code, spin-polarised r²SCAN+U with U in eV of Co 6.31, Fe 5.88, polymorph S46, seeded moments: last state (some lines and columns)
Crystal: 48 atoms, lattice volume = 1100.828 Å³
Starting moments: Σ|m| = 1.58 μB on 2 of 48 sites
SCF iter   1: dr2=9.71e1  M=1.000 μB ∫|m|=1.709 μB
SCF iter   2: dr2=3.60e1  M=1.000 μB ∫|m|=1.956 μB
SCF iter   9: dr2=1.21e-3  M=1.000 μB ∫|m|=2.309 μB
SCF iter  17: F=-106974.949358 eV  dr2=5.49e-6  M=1.000 μB ∫|m|=2.586 μB
SCF converged after 17 iterations
Magnetization: 1.0000 μB (115.0000 up, 114.0000 down)
Absolute magnetization: 2.5850 μB (∫|ρ↑−ρ↓|, with the PAW one-centre terms)
E sigma→0 (E₀):  -106974.949358 eV

Our DFT code, spin-polarised r²SCAN+U with U in eV of Co 6.54, Fe 5.88, polymorph S47, seeded moments: free atoms (some lines and columns)
Crystal: 48 atoms, lattice volume = 1087.551 Å³
Starting moments: Σ|m| = 9 μB on 2 of 48 sites
SCF iter   1: F=-106779.231768 eV  dr2=2.55e2  M=7.554 μB ∫|m|=9.320 μB
SCF iter   2: F=-106865.630382 eV  dr2=1.41e2  M=5.000 μB ∫|m|=7.119 μB
SCF iter  12: F=-106973.979685 eV  dr2=1.48e-3  M=5.000 μB ∫|m|=6.239 μB
SCF iter  23: F=-106974.012216 eV  dr2=5.34e-6  M=5.000 μB ∫|m|=5.078 μB
SCF converged after 23 iterations
Magnetization: 5.0000 μB (117.0000 up, 112.0000 down)
Absolute magnetization: 5.0782 μB (∫|ρ↑−ρ↓|, with the PAW one-centre terms)
E sigma→0 (E₀):  -106974.012216 eV

Our DFT code, spin-polarised r²SCAN+U with U in eV of Co 6.54, Fe 5.88, polymorph S47, seeded moments: nominal charges (some lines and columns)
Crystal: 48 atoms, lattice volume = 1087.551 Å³
Starting moments: Σ|m| = 8.55 μB on 2 of 48 sites
SCF iter   1: dr2=2.56e2  M=7.296 μB ∫|m|=9.205 μB
SCF iter   2: dr2=8.05e1  M=5.000 μB ∫|m|=6.710 μB
SCF iter  16: F=-106971.392875 eV  dr2=6.02e-2  M=9.000 μB ∫|m|=9.137 μB
SCF iter  30: F=-106971.422370 eV  dr2=1.04e-6  M=9.000 μB ∫|m|=9.147 μB
SCF converged after 30 iterations
Magnetization: 8.9997 μB (118.9998 up, 110.0002 down)
Absolute magnetization: 9.1475 μB (∫|ρ↑−ρ↓|, with the PAW one-centre terms)
E sigma→0 (E₀):  -106971.422348 eV

Our DFT code, spin-polarised r²SCAN+U with U in eV of Co 6.54, Fe 5.88, polymorph S47, seeded moments: last state (some lines and columns)
Crystal: 48 atoms, lattice volume = 1087.551 Å³
Starting moments: Σ|m| = 1.42 μB on 1 of 48 sites
SCF iter   1: dr2=1.11e2  M=1.000 μB ∫|m|=1.577 μB
SCF iter   2: dr2=4.08e1  M=1.000 μB ∫|m|=1.788 μB
SCF iter  10: F=-106974.707587 eV  dr2=4.40e-4  M=1.000 μB ∫|m|=2.042 μB
SCF iter  19: F=-106974.715514 eV  dr2=4.69e-6  M=1.000 μB ∫|m|=2.312 μB
SCF converged after 19 iterations
Magnetization: 1.0000 μB (115.0000 up, 114.0000 down)
Absolute magnetization: 2.3109 μB (∫|ρ↑−ρ↓|, with the PAW one-centre terms)
E sigma→0 (E₀):  -106974.715514 eV

Our DFT code, spin-polarised r²SCAN+U with U in eV of Co 6.35, Fe 5.06, polymorph S558, seeded moments: free atoms (some lines and columns)
Crystal: 48 atoms, lattice volume = 1097.600 Å³
Starting moments: Σ|m| = 9 μB on 2 of 48 sites
SCF iter   1: F=-106857.693311 eV  dr2=1.70e2  M=9.460 μB ∫|m|=10.173 μB
SCF iter   2: F=-106923.712535 eV  dr2=7.30e1  M=5.000 μB ∫|m|=6.593 μB
SCF iter  12: F=-106974.768256 eV  dr2=6.67e-3  M=5.000 μB ∫|m|=6.484 μB
SCF iter  22: F=-106974.796738 eV  dr2=3.28e-6  M=5.000 μB ∫|m|=5.707 μB
SCF converged after 22 iterations
Magnetization: 5.0000 μB (117.0000 up, 112.0000 down)
Absolute magnetization: 5.7061 μB (∫|ρ↑−ρ↓|, with the PAW one-centre terms)
E sigma→0 (E₀):  -106974.796738 eV

Our DFT code, spin-polarised r²SCAN+U with U in eV of Co 6.35, Fe 5.06, polymorph S558, seeded moments: nominal charges (some lines and columns)
Crystal: 48 atoms, lattice volume = 1097.600 Å³
Starting moments: Σ|m| = 8.55 μB on 2 of 48 sites
SCF iter   1: dr2=1.47e2  M=8.502 μB ∫|m|=9.437 μB
SCF iter   2: dr2=2.41e1  M=9.000 μB ∫|m|=9.096 μB
SCF iter  10: F=-106972.120624 eV  dr2=1.63e-3  M=9.000 μB ∫|m|=9.199 μB
SCF iter  19: F=-106972.905320 eV  dr2=9.66e-6  M=9.000 μB ∫|m|=9.120 μB
SCF converged after 19 iterations
Magnetization: 8.9995 μB (118.9998 up, 110.0002 down)
Absolute magnetization: 9.1200 μB (∫|ρ↑−ρ↓|, with the PAW one-centre terms)
E sigma→0 (E₀):  -106972.905289 eV

Our DFT code, spin-polarised r²SCAN+U with U in eV of Co 6.35, Fe 5.06, polymorph S558, seeded moments: last state (some lines and columns)
Crystal: 48 atoms, lattice volume = 1097.600 Å³
Starting moments: Σ|m| = 3.4 μB on 2 of 48 sites
SCF iter   1: dr2=1.10e2  M=3.000 μB ∫|m|=3.981 μB
SCF iter   2: dr2=3.51e1  M=3.000 μB ∫|m|=3.874 μB
SCF iter   9: dr2=7.99e-3  M=3.000 μB ∫|m|=4.398 μB
SCF iter  17: F=-106975.933991 eV  dr2=5.47e-6  M=3.000 μB ∫|m|=4.451 μB
SCF converged after 17 iterations
Magnetization: 3.0000 μB (116.0000 up, 113.0000 down)
Absolute magnetization: 4.4508 μB (∫|ρ↑−ρ↓|, with the PAW one-centre terms)
E sigma→0 (E₀):  -106975.933991 eV

Our DFT code, spin-polarised r²SCAN+U with U in eV of Co 6.32, Fe 6.1, polymorph S57, seeded moments: free atoms (some lines and columns)
Crystal: 48 atoms, lattice volume = 1093.664 Å³
Starting moments: Σ|m| = 9 μB on 2 of 48 sites
SCF iter   1: F=-106822.380333 eV  dr2=2.07e2  M=7.950 μB ∫|m|=9.495 μB
SCF iter   2: F=-106909.080837 eV  dr2=8.68e1  M=5.000 μB ∫|m|=7.244 μB
SCF iter  12: F=-106973.747645 eV  dr2=1.07e-2  M=5.000 μB ∫|m|=6.537 μB
SCF iter  23: F=-106973.799564 eV  dr2=2.49e-6  M=5.000 μB ∫|m|=5.528 μB
SCF converged after 23 iterations
Magnetization: 5.0000 μB (117.0000 up, 112.0000 down)
Absolute magnetization: 5.5278 μB (∫|ρ↑−ρ↓|, with the PAW one-centre terms)
E sigma→0 (E₀):  -106973.799564 eV

Our DFT code, spin-polarised r²SCAN+U with U in eV of Co 6.32, Fe 6.1, polymorph S57, seeded moments: nominal charges (some lines and columns)
Crystal: 48 atoms, lattice volume = 1093.664 Å³
Starting moments: Σ|m| = 8.55 μB on 2 of 48 sites
SCF iter   1: dr2=1.82e2  M=6.776 μB ∫|m|=8.719 μB
SCF iter   2: dr2=2.59e1  M=9.000 μB ∫|m|=9.120 μB
SCF iter  10: F=-106971.226840 eV  dr2=1.75e-1  M=9.000 μB ∫|m|=9.221 μB
SCF iter  18: F=-106971.786751 eV  dr2=1.15e-5  M=9.000 μB ∫|m|=9.151 μB
SCF converged after 18 iterations
Magnetization: 9.0000 μB (119.0000 up, 110.0000 down)
Absolute magnetization: 9.1511 μB (∫|ρ↑−ρ↓|, with the PAW one-centre terms)
E sigma→0 (E₀):  -106971.786751 eV

Our DFT code, spin-polarised r²SCAN+U with U in eV of Co 6.32, Fe 6.1, polymorph S57, seeded moments: last state (some lines and columns)
Crystal: 48 atoms, lattice volume = 1093.664 Å³
Starting moments: Σ|m| = 1.63 μB on 2 of 48 sites
SCF iter   1: dr2=1.09e2  M=1.000 μB ∫|m|=1.862 μB
SCF iter   2: dr2=4.05e1  M=1.000 μB ∫|m|=2.015 μB
SCF iter  10: F=-106974.864539 eV  dr2=3.76e-3  M=1.000 μB ∫|m|=2.445 μB
SCF iter  19: F=-106974.874372 eV  dr2=1.92e-6  M=1.000 μB ∫|m|=2.705 μB
SCF converged after 19 iterations
Magnetization: 1.0000 μB (115.0000 up, 114.0000 down)
Absolute magnetization: 2.7039 μB (∫|ρ↑−ρ↓|, with the PAW one-centre terms)
E sigma→0 (E₀):  -106974.874372 eV

Our DFT code, spin-polarised r²SCAN+U with U in eV of Co 6.28, Fe 5.01, polymorph S583, seeded moments: free atoms (some lines and columns)
Crystal: 48 atoms, lattice volume = 1097.534 Å³
Starting moments: Σ|m| = 9 μB on 2 of 48 sites
SCF iter   1: F=-106856.409592 eV  dr2=1.71e2  M=9.471 μB ∫|m|=10.171 μB
SCF iter   2: F=-106919.068045 eV  dr2=7.84e1  M=5.000 μB ∫|m|=6.454 μB
SCF iter  12: F=-106974.791132 eV  dr2=7.20e-3  M=5.000 μB ∫|m|=6.484 μB
SCF iter  23: F=-106974.824488 eV  dr2=1.96e-6  M=5.000 μB ∫|m|=5.608 μB
SCF converged after 23 iterations
Magnetization: 5.0000 μB (117.0000 up, 112.0000 down)
Absolute magnetization: 5.6077 μB (∫|ρ↑−ρ↓|, with the PAW one-centre terms)
E sigma→0 (E₀):  -106974.824488 eV

Our DFT code, spin-polarised r²SCAN+U with U in eV of Co 6.28, Fe 5.01, polymorph S583, seeded moments: nominal charges (some lines and columns)
Crystal: 48 atoms, lattice volume = 1097.534 Å³
Starting moments: Σ|m| = 8.55 μB on 2 of 48 sites
SCF iter   1: dr2=1.50e2  M=8.188 μB ∫|m|=9.261 μB
SCF iter   2: dr2=2.42e1  M=9.000 μB ∫|m|=9.101 μB
SCF iter  10: F=-106972.131464 eV  dr2=1.55e-3  M=9.000 μB ∫|m|=9.204 μB
SCF iter  19: F=-106972.905574 eV  dr2=9.55e-6  M=9.000 μB ∫|m|=9.126 μB
SCF converged after 19 iterations
Magnetization: 9.0000 μB (119.0000 up, 110.0000 down)
Absolute magnetization: 9.1252 μB (∫|ρ↑−ρ↓|, with the PAW one-centre terms)
E sigma→0 (E₀):  -106972.905573 eV

Our DFT code, spin-polarised r²SCAN+U with U in eV of Co 6.28, Fe 5.01, polymorph S583, seeded moments: last state (some lines and columns)
Crystal: 48 atoms, lattice volume = 1097.534 Å³
Starting moments: Σ|m| = 3.02 μB on 1 of 48 sites
SCF iter   1: dr2=1.10e2  M=3.000 μB ∫|m|=3.600 μB
SCF iter   2: dr2=3.58e1  M=3.000 μB ∫|m|=3.457 μB
SCF iter   9: dr2=1.22e-3  M=3.000 μB ∫|m|=3.701 μB
SCF iter  16: F=-106975.969839 eV  dr2=4.08e-6  M=3.000 μB ∫|m|=3.761 μB
SCF converged after 16 iterations
Magnetization: 3.0000 μB (116.0000 up, 113.0000 down)
Absolute magnetization: 3.7603 μB (∫|ρ↑−ρ↓|, with the PAW one-centre terms)
E sigma→0 (E₀):  -106975.969839 eV

Our DFT code, spin-polarised r²SCAN+U with U in eV of Co 6.35, Fe 5.06, polymorph S733, seeded moments: free atoms (some lines and columns)
Crystal: 48 atoms, lattice volume = 1090.729 Å³
Starting moments: Σ|m| = 9 μB on 2 of 48 sites
SCF iter   1: F=-106857.601266 eV  dr2=1.70e2  M=9.478 μB ∫|m|=10.186 μB
SCF iter   2: F=-106923.774642 eV  dr2=7.29e1  M=5.000 μB ∫|m|=6.761 μB
SCF iter  12: F=-106974.629652 eV  dr2=3.35e-3  M=5.000 μB ∫|m|=6.500 μB
SCF iter  22: F=-106974.659454 eV  dr2=4.64e-6  M=5.000 μB ∫|m|=5.728 μB
SCF converged after 22 iterations
Magnetization: 5.0000 μB (117.0000 up, 112.0000 down)
Absolute magnetization: 5.7270 μB (∫|ρ↑−ρ↓|, with the PAW one-centre terms)
E sigma→0 (E₀):  -106974.659454 eV

Our DFT code, spin-polarised r²SCAN+U with U in eV of Co 6.35, Fe 5.06, polymorph S733, seeded moments: nominal charges (some lines and columns)
Crystal: 48 atoms, lattice volume = 1090.729 Å³
Starting moments: Σ|m| = 8.55 μB on 2 of 48 sites
SCF iter   1: dr2=1.47e2  M=8.515 μB ∫|m|=9.437 μB
SCF iter   2: dr2=2.62e1  M=9.000 μB ∫|m|=9.110 μB
SCF iter  10: F=-106972.294483 eV  dr2=1.51e-1  M=9.000 μB ∫|m|=9.160 μB
SCF iter  18: F=-106972.783812 eV  dr2=9.53e-6  M=8.998 μB ∫|m|=9.107 μB
SCF converged after 18 iterations
Magnetization: 8.9985 μB (118.9992 up, 110.0008 down)
Absolute magnetization: 9.1056 μB (∫|ρ↑−ρ↓|, with the PAW one-centre terms)
E sigma→0 (E₀):  -106972.783721 eV

Our DFT code, spin-polarised r²SCAN+U with U in eV of Co 6.35, Fe 5.06, polymorph S733, seeded moments: last state (some lines and columns)
Crystal: 48 atoms, lattice volume = 1090.729 Å³
Starting moments: Σ|m| = 3.41 μB on 2 of 48 sites
SCF iter   1: dr2=1.12e2  M=3.000 μB ∫|m|=4.025 μB
SCF iter   2: dr2=3.53e1  M=3.000 μB ∫|m|=3.876 μB
SCF iter   9: dr2=7.15e-3  M=3.000 μB ∫|m|=4.421 μB
SCF iter  17: F=-106975.766310 eV  dr2=5.06e-6  M=3.000 μB ∫|m|=4.472 μB
SCF converged after 17 iterations
Magnetization: 3.0000 μB (116.0000 up, 113.0000 down)
Absolute magnetization: 4.4716 μB (∫|ρ↑−ρ↓|, with the PAW one-centre terms)
E sigma→0 (E₀):  -106975.766310 eV
